# Powder patterns and thermal motion: Mg5Zn8Sn5O4F28, polymorph S6

DFT here is VASP in r²SCAN+rVV10.

The nominal charges in Mg5Zn8Sn5O4F28 are Mg +2, Zn +2, Sn +2, O -2 and F -1.

Conventional cell of polymorph S6 at 300 K, from DFT's static cell and the learned potential's expansion by zero-point and thermal motion together
| Space group | a (Å) | b | c | α (°) | β | γ |
| --- | --- | --- | --- | --- | --- | --- |
| P1 | 6.498 | 10.107 | 10.458 | 70.3 | 89.7 | 84.6 |

Its highest X-ray peaks from 2θ = 3.1° to 70°, simulated for a wavelength of 1.5406 Å and lines 0.12° wide, each given by the reflection that adds the most at its top, and how far the learned potential's own cell would shift that
| h k l | d (Å) | 2θ (°) | Peak's height (highest = 100) | Shift in 2θ (°) |
| --- | --- | --- | --- | --- |
| 0 1 0 | 9.471 | 9.33 | 28 | −0.02 |
| 0 3 0 | 3.157 | 28.24 | 100 | −0.07 |
| 1 0 3 | 2.892 | 30.89 | 42 | −0.09 |
| −1 2 3 | 2.868 | 31.16 | 44 | −0.04 |
| 2 2 0 | 2.801 | 31.92 | 25 | −0.15 |
| 1 3 3 | 2.626 | 34.12 | 20 | −0.15 |

Mean square displacements in S6 at 300 K, in the learned potential (Å²)
| O | F | Mg | Zn | Sn |
| --- | --- | --- | --- | --- |
| 0.0111 | 0.0132 | 0.0078 | 0.0097 | 0.0120 |

Limits and warnings
Texture, absorption, anomalous scattering and diffuse scattering are left out.
In S6 53% of the rms force at 600 K isn't harmonic, so its values at that temperature and above are rough.
For Sn in S6 44% of the rms force isn't harmonic at 300 K, so that element's motion is rough from there.
No separate long-range electric term is added to the phonons, so the splitting of longitudinal from transverse optical modes is missing at Γ and rough near it.
